# A search for the first reaction for S52: Sc2Ti3Si3H30

Its self-consistent runs, the preliminary ones and those for corrections included. Energies and band edges depend on the cutoff and k-points, and different programs and functionals share no zero
| Program | Functional | Cutoff (eV) | Cell | Å³/atom | k-points | Energy (eV) | Pressure (GPa) | Largest force (eV/Å) |
| --- | --- | --- | --- | --- | --- | --- | --- | --- |
| VASP | r2scan+rvv10 (spin) | 500 | H2 | 11.780 | 30 | −6.81535 |  | 0.0908 |
| VASP | r2scan+rvv10 | 600 | H2 | 12.342 | 18 | −6.82594 | −0.005 | 0.0026 |
| VASP | r2scan+rvv10 | 600 | H2 | 92.853 | 18 | −6.81724 | 0.263 | 0.1970 |
| VASP | r2scan+rvv10 | 600 | H2 | 9.977 | 6 | −6.82717 | 0.030 | 0.0176 |
| VASP | r2scan+rvv10 | 600 | H2 | 13.197 | 22 | −6.82567 | −0.000 | 0.0004 |
| VASP | r2scan+rvv10 | 600 | H2 | 12.290 | 18 | −6.82590 | 0.002 | 0.0013 |
| VASP | r2scan+rvv10 | 600 | H2 | 12.290 | 75 | −6.82583 | −0.182 | 0.0013 |
| VASP | r2scan+rvv10 (spin) | 500 | Sc6H18 | 7.452 | 7 | −157.78281 |  | 0.0517 |
| VASP | r2scan+rvv10 | 600 | Sc6H18 | 7.340 | 7 | −157.91854 | −0.008 | 0.0097 |
| VASP | r2scan+rvv10 | 600 | Sc6H18 | 7.340 | 24 | −157.90860 | −0.092 | 0.0349 |
| VASP | r2scan+rvv10 | 600 | Sc6H18 | 7.340 | 42 | −157.91564 | −0.067 | 0.0222 |
| VASP | r2scan+rvv10 (spin) | 500 | Si4H16 | 13.736 | 10 | −89.34451 |  | 0.0574 |
| VASP | r2scan+rvv10 | 600 | Si4H16 | 12.224 | 6 | −89.45381 | 0.112 | 0.0250 |
| VASP | r2scan+rvv10 | 600 | Si4H16 | 12.224 | 30 | −89.45343 | −0.008 | 0.0248 |
| VASP | r2scan+rvv10 (spin) | 500 | Ti1H2 | 7.190 | 30 | −23.39856 |  | 0.0000 |
| VASP | r2scan+rvv10 | 600 | Ti1H2 | 7.049 | 40 | −23.42828 | −0.040 | 0.0000 |
| VASP | r2scan+rvv10 (spin) | 500 | Ti1H2 | 7.049 | 102 | −23.41273 |  | 0.0000 |
| VASP | r2scan+rvv10 | 500 | Ti1H2 | 7.049 | 102 | −23.41273 |  | 0.0000 |
| VASP | r2scan+rvv10 | 600 | Ti1H2 | 7.049 | 405 | −23.43035 | 0.011 | 0.0000 |
| VASP | r2scan+rvv10 (spin) | 500 | Si6N8 | 10.392 | 12 | −142.76376 |  | 0.0188 |
| VASP | r2scan+rvv10 | 600 | Si6N8 | 10.355 | 8 | −142.75954 | 0.007 | 0.0038 |
| VASP | r2scan+rvv10 | 600 | Si6N8 | 10.355 | 24 | −142.77271 | 0.029 | 0.0077 |
| VASP | r2scan+rvv10 (spin) | 500 | Ti2N1H2 | 8.010 | 24 | −51.51125 |  | 0.1434 |
| VASP | r2scan+rvv10 | 600 | Ti2N1H2 | 7.961 | 31 | −51.52682 | 0.038 | 0.0144 |
| VASP | r2scan+rvv10 (spin) | 500 | Ti2N1H2 | 7.961 | 82 | −51.48353 |  | 0.0999 |
| VASP | r2scan+rvv10 | 500 | Ti2N1H2 | 7.961 | 82 | −51.48352 |  | 0.1016 |
| VASP | r2scan+rvv10 | 600 | Ti2N1H2 | 7.961 | 147 | −51.51420 | 0.127 | 0.1562 |
| VASP | r2scan+rvv10 (spin) | 500 | Sc6H18 | 7.458 | 8 | −157.75740 |  | 0.0726 |
| VASP | r2scan+rvv10 | 600 | Sc6H18 | 7.334 | 8 | −157.90394 | 0.070 | 0.0066 |
| VASP | r2scan+rvv10 | 600 | Sc6H18 | 7.334 | 28 | −157.92438 | −0.020 | 0.0293 |
| VASP | r2scan+rvv10 | 600 | Sc6H18 | 7.334 | 15 | −157.91675 | 0.012 | 0.0201 |
| VASP | r2scan+rvv10 | 600 | Sc6H18 | 7.334 | 32 | −157.92174 | 0.005 | 0.0222 |
| VASP | r2scan+rvv10 (spin) | 500 | Ti3N1H4 | 7.655 | 14 | −74.97202 |  | 0.0864 |
| VASP | r2scan+rvv10 | 600 | Ti3N1H4 | 7.595 | 16 | −74.99172 | 0.061 | 0.0121 |
| VASP | r2scan+rvv10 (spin) | 500 | Ti3N1H4 | 7.595 | 49 | −74.91578 |  | 0.1039 |
| VASP | r2scan+rvv10 | 500 | Ti3N1H4 | 7.595 | 49 | −74.91578 |  | 0.1016 |
| VASP | r2scan+rvv10 | 600 | Ti3N1H4 | 7.595 | 88 | −74.98635 | 0.074 | 0.0844 |
| VASP | r2scan+rvv10 (spin) | 500 | Ti3N2H2 | 8.397 | 14 | −79.45880 |  | 0.0532 |
| VASP | r2scan+rvv10 | 600 | Ti3N2H2 | 8.335 | 20 | −79.45937 | 0.056 | 0.0112 |
| VASP | r2scan+rvv10 (spin) | 500 | Ti3N2H2 | 8.335 | 49 | −79.45371 |  | 0.1446 |
| VASP | r2scan+rvv10 | 500 | Ti3N2H2 | 8.335 | 49 | −79.45371 |  | 0.1442 |
| VASP | r2scan+rvv10 | 600 | Ti3N2H2 | 8.335 | 88 | −79.48367 | −0.037 | 0.1492 |
